# A search for the voltage window for YbF3: Yb5Tl3F24

Its self-consistent runs, the preliminary ones and those for corrections included. Energies and band edges depend on the cutoff and k-points, and different programs and functionals share no zero
| Program | Functional | Cutoff (eV) | Cell | Å³/atom | k-points | Energy (eV) | Pressure (GPa) | Largest force (eV/Å) |
| --- | --- | --- | --- | --- | --- | --- | --- | --- |
| VASP | r2scan+rvv10 (spin) | 500 | Yb1F2 | 13.979 | 10 | −52.46386 |  | 0.0000 |
| VASP | r2scan+rvv10 | 600 | Yb1F2 | 13.943 | 16 | −52.48323 | −0.027 | 0.0000 |
| VASP | r2scan+rvv10 (spin) | 500 | Yb1F2 | 13.943 | 20 | −52.46188 |  | 0.0000 |
| VASP | r2scan+rvv10 | 500 | Yb1F2 | 13.943 | 20 | −52.46014 |  | 0.0000 |
| VASP | r2scan+rvv10 | 600 | Yb1F2 | 13.943 | 104 | −52.48722 | 0.112 | 0.0000 |
| VASP | r2scan+rvv10 (spin) | 500 | Yb8F30 | 14.124 | 6 | −491.35186 |  | 0.1254 |
| VASP | r2scan+rvv10 (spin) | 500 | Yb6F24 | 13.923 | 8 | −373.12916 |  | 0.2416 |
| VASP | r2scan+rvv10 (spin) | 600 | Yb6F24 | 13.763 | 9 | −373.20606 | 0.050 | 0.0325 |
| VASP | r2scan+rvv10 | 500 | Yb6F24 | 13.763 | 14 | −366.37437 |  | 0.5049 |
| VASP | r2scan+rvv10 (spin) | 500 | Yb6F24 | 13.763 | 14 | −373.19813 |  | 0.0173 |
| VASP | r2scan+rvv10 (spin) | 500 | Yb6F24 | 13.763 | 14 | −373.10529 |  | 0.0673 |
| VASP | r2scan+rvv10 (spin) | 500 | Yb6F24 | 13.763 | 14 | −373.07478 |  | 0.0571 |
| VASP | r2scan+rvv10 (spin) | 500 | Yb6F24 | 13.763 | 14 | −373.11585 |  | 0.0660 |
| VASP | r2scan+rvv10 (spin) | 600 | Yb6F24 | 13.763 | 37 | −373.20600 | 0.039 | 0.0352 |
| VASP | r2scan+rvv10 (spin) | 500 | Li2Yb2F8 | 11.535 | 8 | −146.58979 |  | 0.0280 |
| VASP | r2scan+rvv10 (spin) | 600 | Li2Yb2F8 | 11.369 | 6 | −146.58900 | 0.261 | 0.0099 |
| VASP | r2scan+rvv10 | 500 | Li2Yb2F8 | 11.369 | 8 | −144.85542 |  | 0.0397 |
| VASP | r2scan+rvv10 (spin) | 500 | Li2Yb2F8 | 11.369 | 8 | −146.59901 |  | 0.0139 |
| VASP | r2scan+rvv10 (spin) | 500 | Li2Yb2F8 | 11.369 | 8 | −146.59860 |  | 0.0142 |
| VASP | r2scan+rvv10 (spin) | 500 | Li4Yb4F16 | 11.369 | 20 | −293.17422 |  | 0.0167 |
| VASP | r2scan+rvv10 (spin) | 500 | Li2Yb2F8 | 11.369 | 14 | −146.59015 |  | 0.0139 |
| VASP | r2scan+rvv10 (spin) | 600 | Li2Yb2F8 | 11.369 | 26 | −146.59297 | 0.172 | 0.0107 |
| VASP | r2scan+rvv10 (spin) | 500 | Yb4F8 | 12.680 | 12 | −209.82100 |  | 0.0572 |
| VASP | r2scan+rvv10 | 600 | Yb4F8 | 12.614 | 12 | −209.91016 | 0.025 | 0.0260 |
| VASP | r2scan+rvv10 | 600 | Yb4F8 | 12.614 | 48 | −209.90901 | 0.261 | 0.0258 |
| VASP | r2scan+rvv10 | 600 | Yb4F8 | 12.614 | 36 | −209.90943 | −0.468 | 0.0260 |
| VASP | r2scan+rvv10 (spin) | 500 | F12Yb4 | 11.695 | 10 | −239.43319 |  | 0.1471 |
| VASP | r2scan+rvv10 (spin) | 600 | F12Yb4 | 11.402 | 10 | −239.52392 | 0.052 | 0.0093 |
| VASP | r2scan+rvv10 | 500 | F12Yb4 | 11.402 | 10 | −236.39165 |  | 0.1357 |
| VASP | r2scan+rvv10 (spin) | 500 | F12Yb4 | 11.402 | 10 | −239.50900 |  | 0.0125 |
| VASP | r2scan+rvv10 (spin) | 500 | F12Yb4 | 11.402 | 10 | −239.50844 |  | 0.0119 |
| VASP | r2scan+rvv10 (spin) | 500 | F12Yb4 | 11.402 | 10 | −239.50777 |  | 0.0123 |
| VASP | r2scan+rvv10 (spin) | 600 | F12Yb4 | 11.402 | 30 | −239.52255 | 0.006 | 0.0091 |
| VASP | r2scan+rvv10 (spin) | 500 | Yb4F12 | 11.694 | 10 | −239.43298 |  | 0.1466 |
| VASP | r2scan+rvv10 (spin) | 600 | Yb4F12 | 11.404 | 10 | −239.52355 | 0.004 | 0.0046 |
| VASP | r2scan+rvv10 | 500 | Yb4F12 | 11.404 | 10 | −236.38620 |  | 0.1325 |
| VASP | r2scan+rvv10 (spin) | 500 | Yb4F12 | 11.404 | 10 | −239.50903 |  | 0.0104 |
| VASP | r2scan+rvv10 (spin) | 500 | Yb4F12 | 11.404 | 10 | −239.50847 |  | 0.0102 |
| VASP | r2scan+rvv10 (spin) | 500 | Yb4F12 | 11.404 | 10 | −239.50780 |  | 0.0098 |
| VASP | r2scan+rvv10 (spin) | 600 | Yb4F12 | 11.404 | 30 | −239.52458 | −0.026 | 0.0029 |

Further known sources of error: the choice of spin order or orbital filling.
